# More states and competing phases in DFT: Na15TaVSbO15

DFT here is VASP in r²SCAN+rVV10.

Na3SbO3, as DFT relaxed it:
I-43m; a 9.396, b 9.396, c 9.396, α 90.0, β 90.0, γ 90.0
Na 24g 0.603 0.121 0.879
Sb 8c 0.356 0.356 0.356
O 24g 0.130 0.130 0.648
Na has 5 O at 2.36–2.40 Å; Sb has 3 O at 1.96 Å.

The relaxation of Na3SbO3 on the coarser k-mesh, printed by the script:
step   energy/eV  volume/Å³  force/(eV/Å)  pressure/GPa  cycles
   1  -258.58924    423.241        0.0427        -0.962      10
   2   -258.6139    414.832        0.0426        -0.028       9
   3  -258.61669    414.817        0.0091          0.08      13

VASP's OSZICAR for Na3SbO3, on the final 4×4×4 k-mesh:
       N       E                     dE             d eps       ncg     rms          rms(c)
DAV:   1    -0.258645920180E+03   -0.25865E+03   -0.39845E+00  3705   0.178E+01    0.169E+00
DAV:   2    -0.258624335137E+03    0.21585E-01   -0.50831E-01  4410   0.651E+00    0.766E-01
DAV:   3    -0.258625460960E+03   -0.11258E-02   -0.47374E-02  4605   0.186E+00    0.573E-01
DAV:   4    -0.258624937625E+03    0.52333E-03   -0.44179E-03  4680   0.643E-01    0.329E-01
DAV:   5    -0.258623928735E+03    0.10089E-02   -0.14432E-03  4560   0.505E-01    0.128E-01
DAV:   6    -0.258623427950E+03    0.50079E-03   -0.33331E-04  4020   0.234E-01    0.334E-02
DAV:   7    -0.258623347737E+03    0.80213E-04   -0.72811E-05  3180   0.453E-02    0.100E-02
DAV:   8    -0.258623320431E+03    0.27306E-04   -0.32041E-06  1785   0.323E-02    0.432E-03
DAV:   9    -0.258623345751E+03   -0.25320E-04   -0.23201E-06  1665   0.274E-02    0.159E-03
DAV:  10    -0.258623341409E+03    0.43423E-05   -0.14156E-06  1590   0.234E-02
   1 F= -.25862334E+03 E0= -.25862334E+03  d E =-.151149E-14

Na5TaO5, as DFT relaxed it:
C2/c; a 6.241, b 10.090, c 9.957, α 90.0, β 106.9, γ 90.0
Na 8f 0.168 0.157 0.079
Na 8f 0.330 0.116 0.451
Na 4e 0.500 0.169 0.750
Ta 4e 0.500 0.591 0.750
O 4e 0.500 0.404 0.750
O 8f 0.632 0.669 0.617
O 8f 0.298 0.107 0.896
Na has 4 or 5 O at 2.26–2.43 Å; Ta has 5 O at 1.89–2.00 Å.

The relaxation of Na5TaO5 on the coarser k-mesh, printed by the script:
step   energy/eV  volume/Å³  force/(eV/Å)  pressure/GPa  cycles
   1  -241.22219    304.432        0.1101        -0.688       8
   2  -241.23332    298.379        0.1171         0.587      14
   3  -241.23769    299.974        0.0121         0.101      17

VASP's OSZICAR for Na5TaO5, on the final 5×5×3 k-mesh:
       N       E                     dE             d eps       ncg     rms          rms(c)
DAV:   1    -0.241261426362E+03   -0.24126E+03   -0.43682E+00  6450   0.138E+01    0.588E+01
DAV:   2    -0.241245298533E+03    0.16128E-01   -0.20152E-01  7500   0.350E+00    0.370E+01
DAV:   3    -0.241239337727E+03    0.59608E-02   -0.48704E-02  7650   0.164E+00    0.104E+00
DAV:   4    -0.241238035704E+03    0.13020E-02   -0.37781E-03  7425   0.554E-01    0.265E-01
DAV:   5    -0.241237906285E+03    0.12942E-03   -0.86791E-04  7215   0.229E-01    0.163E-01
DAV:   6    -0.241237908195E+03   -0.19103E-05   -0.67886E-05  7200   0.563E-02    0.215E-02
DAV:   7    -0.241237908619E+03   -0.42382E-06   -0.10420E-05  3795   0.324E-02
   1 F= -.24123791E+03 E0= -.24123791E+03  d E =-.390228E-46

Na3VO4, as DFT relaxed it:
Pmn21; a 7.011, b 6.046, c 5.433, α 90.0, β 90.0, γ 90.0
Na 2a 0.000 0.158 0.485
Na 4b 0.244 0.326 0.988
V 2a 0.000 0.824 0.001
O 2a 0.000 0.095 0.904
O 2a 0.000 0.820 0.315
O 4b 0.203 0.690 0.902
Na has 4 O at 2.21–2.32 Å; V has 4 O at 1.70–1.72 Å.

The relaxation of Na3VO4 on the coarser k-mesh, printed by the script:
step   energy/eV  volume/Å³  force/(eV/Å)  pressure/GPa  cycles
   1  -135.39379    234.163        0.3697          -1.5      11
   2  -135.40334     229.51        0.3609        -0.471      12
   3  -135.41496    230.339        0.0132         0.089      12

VASP's OSZICAR for Na3VO4, on the final 4×4×4 k-mesh:
       N       E                     dE             d eps       ncg     rms          rms(c)
DAV:   1    -0.136822080457E+03   -0.13682E+03   -0.37340E+00  7120   0.372E+01    0.810E+00
DAV:   2    -0.136650070361E+03    0.17201E+00   -0.42700E+00  7408   0.479E+01    0.933E+00
DAV:   3    -0.135415888384E+03    0.12342E+01   -0.12287E+00  7456   0.301E+01    0.100E+00
DAV:   4    -0.135419473666E+03   -0.35853E-02   -0.19629E-01  7216   0.219E+00    0.494E-01
DAV:   5    -0.135416776513E+03    0.26972E-02   -0.99141E-03  7928   0.184E+00    0.235E-01
DAV:   6    -0.135415092156E+03    0.16844E-02   -0.17459E-03  7536   0.537E-01    0.509E-02
DAV:   7    -0.135414902504E+03    0.18965E-03   -0.24680E-04  7520   0.306E-01    0.465E-02
DAV:   8    -0.135414773188E+03    0.12932E-03   -0.39829E-05  5984   0.128E-01    0.137E-02
DAV:   9    -0.135414690842E+03    0.82346E-04   -0.75689E-06  4104   0.458E-02    0.178E-03
DAV:  10    -0.135414688003E+03    0.28391E-05   -0.30083E-06  2776   0.275E-02
   1 F= -.13541469E+03 E0= -.13541469E+03  d E =-.416054E-22

Na3SbO4, as DFT relaxed it:
P2/c; a 5.733, b 6.527, c 5.410, α 90.0, β 109.5, γ 90.0
Na 2e 0.000 0.385 0.750
Na 2f 0.500 0.401 0.250
Na 2f 0.500 0.125 0.750
Sb 2e 0.000 0.867 0.750
O 4g 0.229 0.665 0.961
O 4g 0.198 0.902 0.499
Na has 6 O at 2.26–2.68 Å; Sb has 6 O at 1.94–2.08 Å.

The relaxation of Na3SbO4 on the coarser k-mesh, printed by the script:
step   energy/eV  volume/Å³  force/(eV/Å)  pressure/GPa  cycles
   1  -146.60371    193.797        0.0555        -1.112      15
   2  -146.61975    190.869        0.0161         0.008       9

VASP's OSZICAR for Na3SbO4, on the final 5×4×4 k-mesh:
       N       E                     dE             d eps       ncg     rms          rms(c)
DAV:   1    -0.146678682597E+03   -0.14668E+03   -0.23313E+00  9544   0.188E+01    0.220E+00
DAV:   2    -0.146623357518E+03    0.55325E-01   -0.32145E-01 10776   0.101E+01    0.110E+00
DAV:   3    -0.146621377738E+03    0.19798E-02   -0.44256E-02 10680   0.246E+00    0.944E-01
DAV:   4    -0.146621233699E+03    0.14404E-03   -0.28331E-03 10904   0.608E-01    0.781E-01
DAV:   5    -0.146620232722E+03    0.10010E-02   -0.21518E-03 10584   0.634E-01    0.138E-01
DAV:   6    -0.146620204414E+03    0.28308E-04   -0.72194E-04  9600   0.504E-01    0.330E-02
DAV:   7    -0.146620199800E+03    0.46146E-05   -0.11567E-04 10024   0.190E-01    0.128E-02
DAV:   8    -0.146620193124E+03    0.66752E-05   -0.48610E-06  4528   0.596E-02    0.714E-03
DAV:   9    -0.146620167168E+03    0.25956E-04   -0.21243E-06  4192   0.482E-02    0.468E-03
DAV:  10    -0.146620170464E+03   -0.32963E-05   -0.16827E-06  3920   0.299E-02
   1 F= -.14662017E+03 E0= -.14662017E+03  d E =-.522077E-17

Na7SbO6, as DFT relaxed it:
P-1; a 5.991, b 6.375, c 6.389, α 60.1, β 63.0, γ 89.9
Na 2i 0.532 0.768 0.464
Na 2i 0.039 0.878 0.729
Na 2i 0.960 0.605 0.273
Na 1d 0.500 0.000 0.000
Sb 1e 0.500 0.500 0.000
O 2i 0.645 0.653 0.143
O 2i 0.647 0.205 0.142
O 2i 0.162 0.304 0.392
Na has 4 or 5 O at 2.26–2.35 Å; Sb has 6 O at 2.04–2.05 Å.

The relaxation of Na7SbO6 on the coarser k-mesh, printed by the script:
step   energy/eV  volume/Å³  force/(eV/Å)  pressure/GPa  cycles
   1  -106.21682    181.269        0.1379        -0.183       9
   2   -106.2088    177.661        0.1414         1.134      10
   3  -106.23188    180.773        0.0386        -0.024      13
   4  -106.23262    180.416        0.0099         0.164      11

VASP's OSZICAR for Na7SbO6, on the final 5×5×5 k-mesh:
       N       E                     dE             d eps       ncg     rms          rms(c)
DAV:   1    -0.106245759476E+03   -0.10625E+03   -0.25870E+00 14088   0.180E+01    0.162E+00
DAV:   2    -0.106238241082E+03    0.75184E-02   -0.15381E-01 14576   0.439E+00    0.915E-01
DAV:   3    -0.106233723927E+03    0.45172E-02   -0.21157E-02 16672   0.239E+00    0.292E-01
DAV:   4    -0.106232953028E+03    0.77090E-03   -0.18166E-03 15904   0.525E-01    0.128E-01
DAV:   5    -0.106232908793E+03    0.44235E-04   -0.20580E-04 15544   0.155E-01    0.412E-02
DAV:   6    -0.106232934568E+03   -0.25775E-04   -0.20354E-05 11032   0.489E-02    0.712E-03
DAV:   7    -0.106232960263E+03   -0.25696E-04   -0.29797E-06  7432   0.297E-02    0.188E-03
DAV:   8    -0.106232958574E+03    0.16896E-05   -0.10674E-06  6248   0.257E-02
   1 F= -.10623296E+03 E0= -.10623296E+03  d E =-.280049E-13
